# A search for the easiest sulfiding for S1: Ca2Sn5I2O6

Its self-consistent runs, the preliminary ones and those for corrections included. Energies and band edges depend on the cutoff and k-points, and different programs and functionals share no zero
| Program | Functional | Cutoff (eV) | Cell | Å³/atom | k-points | Energy (eV) | Pressure (GPa) | Largest force (eV/Å) |
| --- | --- | --- | --- | --- | --- | --- | --- | --- |
| VASP | r2scan+rvv10 (spin) | 500 | Sn3I6 | 40.501 | 7 | −223.63138 |  | 0.0539 |
| VASP | r2scan+rvv10 | 600 | Sn3I6 | 38.610 | 6 | −223.70672 | 0.012 | 0.0155 |
| VASP | r2scan+rvv10 | 600 | Sn3I6 | 38.610 | 20 | −223.69230 | 0.028 | 0.0307 |
| VASP | r2scan+rvv10 (spin) | 500 | Ca4Sn4O12 | 12.385 | 10 | −264.65195 |  | 0.0302 |
| VASP | r2scan+rvv10 | 600 | Ca4Sn4O12 | 12.273 | 8 | −264.67476 | −0.002 | 0.0057 |
| VASP | r2scan+rvv10 | 600 | Ca4Sn4O12 | 12.273 | 24 | −264.67769 | 0.000 | 0.0031 |
| VASP | r2scan+rvv10 (spin) | 500 | Sn5I10 | 43.650 | 4 | −372.75196 |  | 0.0657 |
| VASP | r2scan+rvv10 | 600 | Sn5I10 | 40.912 | 4 | −372.88672 | −0.012 | 0.0028 |
| VASP | r2scan+rvv10 | 600 | Sn5I10 | 40.912 | 8 | −372.89996 | 0.003 | 0.0092 |
| VASP | r2scan+rvv10 | 600 | S1H2 | 650.000 | 1 | −14.82476 | −0.001 | 0.0001 |
| VASP | r2scan+rvv10 | 600 | S1H2 | 650.000 | 1 | −14.82476 | −0.001 | 0.0002 |
| VASP | r2scan+rvv10 | 600 | O1H2 | 650.000 | 1 | −15.06425 | −0.002 | 0.0013 |
| VASP | r2scan+rvv10 | 600 | O1H2 | 650.000 | 1 | −15.06427 | −0.002 | 0.0012 |
| VASP | r2scan+rvv10 (spin) | 500 | Ca1I2 | 42.651 | 9 | −65.89501 |  | 0.0090 |
| VASP | r2scan+rvv10 | 600 | Ca1I2 | 40.435 | 7 | −65.91816 | −0.007 | 0.0001 |
| VASP | r2scan+rvv10 | 600 | Ca1I2 | 40.435 | 31 | −65.91958 | −0.019 | 0.0025 |
| VASP | r2scan+rvv10 (spin) | 500 | Sn24S12I24 | 35.708 | 3 | −1293.33477 |  | 0.0833 |
| VASP | r2scan+rvv10 | 600 | Sn24S12I24 | 33.137 | 3 | −1294.00963 | −0.016 | 0.0111 |
| VASP | r2scan+rvv10 | 600 | Sn24S12I24 | 33.137 | 7 | −1293.98461 | 0.009 | 0.0135 |
